# More states and competing phases in DFT: Sc5Sb2H21

DFT here is VASP in r²SCAN+rVV10.

H, as DFT relaxed it:
I4/mmm; a 3.259, b 3.259, c 4.377, α 90.0, β 90.0, γ 90.0
H 4e 0.000 0.000 0.915
H–H contacts of 0.74 Å.

The relaxation of H on the coarser k-mesh, printed by the script:
step  energy/eV  volume/Å³  force/(eV/Å)  pressure/GPa  cycles
   1   -6.82099     34.557         0.032         -0.14       6
   2   -6.82119      33.87        0.0397        -0.134       6
   3   -6.82227     30.466        0.0217        -0.165       7
   4   -6.82317     26.447        0.0474        -0.107       7
   5   -6.82291     23.083        0.0153        -0.062       7
   6   -6.82331     23.448         0.062         -0.21       7
   7    -6.8239     23.704        0.0618        -0.221       7
   8   -6.82457     23.998        0.0832        -0.002       7
   9   -6.82453     23.014        0.0887         0.046       7
  10   -6.82455     22.412        0.0557         0.019       7
  11   -6.82479     22.331        0.0731          0.05       7
  12    -6.8253       22.6         0.022        -0.061       7
  13   -6.82558     22.986        0.0353        -0.061       7
  14   -6.82573     23.313        0.0418        -0.207       7
  15   -6.82569     23.245        0.0017        -0.133       7

VASP's OSZICAR for H, on the final 13×13×14 k-mesh:
       N       E                     dE             d eps       ncg     rms          rms(c)
DAV:   1    -0.682544069480E+01   -0.68254E+01   -0.38290E-02 18104   0.843E-01    0.783E-02
DAV:   2    -0.682555793001E+01   -0.11724E-03   -0.34607E-04 23494   0.702E-02    0.542E-02
DAV:   3    -0.682563457617E+01   -0.76646E-04   -0.16135E-04 18746   0.566E-02    0.111E-02
DAV:   4    -0.682563141977E+01    0.31564E-05   -0.13523E-05 18722   0.160E-02    0.620E-03
DAV:   5    -0.682563336910E+01   -0.19493E-05   -0.34270E-06 20312   0.896E-03    0.998E-04
DAV:   6    -0.682563335260E+01    0.16502E-07   -0.69271E-08 20978   0.119E-03
   1 F= -.68256334E+01 E0= -.68256334E+01  d E =-.284633E-10

Sc2SbH4, as DFT relaxed it:
R-3m; a 3.439, b 3.439, c 22.686, α 90.0, β 90.0, γ 120.0
Sc 6c 0.000 0.000 0.769
Sb 3a 0.000 0.000 0.000
H 6c 0.667 0.333 0.896
H 6c 0.000 0.000 0.860
Sc has 7 H at 1.99–2.16 Å.

The relaxation of Sc2SbH4 on the coarser k-mesh, printed by the script:
step  energy/eV  volume/Å³  force/(eV/Å)  pressure/GPa  cycles
   1  -70.86184     77.992        0.0945        -0.546       7
   2   -70.8701     77.412        0.0273         0.069      10
   3  -70.87035      77.47        0.0011         0.052      12

VASP's OSZICAR for Sc2SbH4, on the final 12×11×5 k-mesh:
       N       E                     dE             d eps       ncg     rms          rms(c)
DAV:   1    -0.708481776287E+02   -0.70848E+02   -0.11323E+00 41416   0.173E+01    0.812E-01
DAV:   2    -0.708458453842E+02    0.23322E-02   -0.54107E-02 42488   0.108E+01    0.359E-01
DAV:   3    -0.708474936338E+02   -0.16482E-02   -0.14179E-02 42776   0.187E+00    0.137E-01
DAV:   4    -0.708480389600E+02   -0.54533E-03   -0.12134E-03 42104   0.667E-01    0.737E-02
DAV:   5    -0.708482211510E+02   -0.18219E-03   -0.26859E-04 33184   0.404E-01    0.119E-02
DAV:   6    -0.708482291899E+02   -0.80390E-05   -0.47638E-05 39158   0.115E-01    0.637E-03
DAV:   7    -0.708482306375E+02   -0.14475E-05   -0.13633E-05 26040   0.505E-02
   1 F= -.70848231E+02 E0= -.70844906E+02  d E =-.664966E-02

Sc10H21, as DFT relaxed it:
P-1; a 5.815, b 6.717, c 7.508, α 102.9, β 97.4, γ 106.9
Sc 2i 0.704 0.653 0.901
Sc 2i 0.501 0.251 0.501
Sc 2i 0.296 0.850 0.100
Sc 2i 0.101 0.449 0.699
Sc 2i 0.901 0.049 0.297
H 2i 0.550 0.975 0.349
H 2i 0.351 0.575 0.951
H 2i 0.149 0.173 0.549
H 2i 0.548 0.474 0.349
H 2i 0.947 0.768 0.155
H 2i 0.362 0.077 0.949
H 2i 0.150 0.677 0.551
H 2i 0.249 0.624 0.248
H 2i 0.947 0.283 0.154
H 2i 0.258 0.128 0.257
H 1a 0.000 0.000 0.000
Sc has 8 or 9 H at 2.00–2.36 Å.

The relaxation of Sc10H21 on the coarser k-mesh, printed by the script:
step   energy/eV  volume/Å³  force/(eV/Å)  pressure/GPa  cycles
   1  -230.67402    272.555        0.1033        -1.905       8
   2  -230.70181    267.528        0.0088             0       9

VASP's OSZICAR for Sc10H21, on the final 6×6×5 k-mesh:
       N       E                     dE             d eps       ncg     rms          rms(c)
DAV:   1    -0.230745266422E+03   -0.23075E+03   -0.38563E+00 28856   0.127E+01    0.162E+00
DAV:   2    -0.230708388728E+03    0.36878E-01   -0.43548E-01 33344   0.643E+00    0.838E-01
DAV:   3    -0.230703036599E+03    0.53521E-02   -0.92732E-02 32056   0.320E+00    0.453E-01
DAV:   4    -0.230705922105E+03   -0.28855E-02   -0.28151E-02 33080   0.112E+00    0.175E-01
DAV:   5    -0.230706309703E+03   -0.38760E-03   -0.27793E-03 32968   0.545E-01    0.105E-01
DAV:   6    -0.230706512770E+03   -0.20307E-03   -0.82606E-04 33440   0.221E-01    0.382E-02
DAV:   7    -0.230706515771E+03   -0.30010E-05   -0.12029E-04 31616   0.979E-02    0.951E-03
DAV:   8    -0.230706513877E+03    0.18935E-05   -0.21132E-05 21408   0.451E-02
   1 F= -.23070651E+03 E0= -.23069112E+03  d E =-.307908E-01
